# More states and competing phases in DFT: Y2Si3Se3F30

DFT here is VASP in r²SCAN+rVV10.

S2, as DFT relaxed it:
P1; a 6.103, b 7.626, c 11.858, α 91.7, β 96.7, γ 100.1
Y 0.022 0.147 0.451
Y 0.583 0.779 0.364
Si 0.462 0.256 0.323
Si 0.140 0.676 0.501
Si 0.869 0.564 0.095
Se 0.980 0.120 0.782
Se 0.441 0.973 0.070
Se 0.721 0.589 0.710
F 0.645 0.515 0.014
F 0.502 0.262 0.187
F 0.487 0.563 0.776
F 0.712 0.349 0.720
F 0.722 0.018 0.102
F 0.484 0.479 0.336
F 0.860 0.660 0.461
F 0.723 0.983 0.501
F 0.003 0.747 0.063
F 0.423 0.689 0.533
F 0.181 0.993 0.776
F 0.014 0.416 0.086
F 0.739 0.274 0.365
F 0.195 0.704 0.365
F 0.152 0.309 0.839
F 0.951 0.052 0.921
F 0.099 0.655 0.636
F 0.470 0.770 0.174
F 0.909 0.613 0.830
F 0.411 0.238 0.461
F 0.463 0.132 0.968
F 0.733 0.831 0.730
F 0.819 0.587 0.221
F 0.434 0.812 0.966
F 0.881 0.942 0.316
F 0.081 0.206 0.638
F 0.169 0.903 0.517
F 0.108 0.452 0.479
F 0.180 0.234 0.289
F 0.433 0.028 0.313
Y has 8 F at 2.16–2.40 Å; Si has 4 or 6 F at 1.56–1.72 Å; Se has 3 or 4 F at 1.69–1.98 Å.

The relaxation of S2 on the coarser k-mesh, printed by the script:
step   energy/eV  volume/Å³  force/(eV/Å)  pressure/GPa  cycles
   1  -307.03545    552.678        1.1933         1.967      11
   2  -307.04314    541.687        1.1819         2.383      13
   3  -307.16748    543.142        0.1206        -0.037      13
   4  -307.15974    540.266        0.1636        -0.155      10
   5   -307.1777    541.528        0.0895         -0.03      11
   6  -307.17806    538.132        0.0998         0.049      11
   7  -307.18319    539.793        0.0602        -0.033      12
   8  -307.18082    538.556         0.108        -0.025      11
   9  -307.18585    538.819        0.0188        -0.003      12

VASP's OSZICAR for S2, on the final 4×3×2 k-mesh:
       N       E                     dE             d eps       ncg     rms          rms(c)
DAV:   1    -0.307310942932E+03   -0.30731E+03   -0.56650E+00  7140   0.172E+01    0.422E+00
DAV:   2    -0.307201986531E+03    0.10896E+00   -0.76500E-01  7515   0.601E+00    0.313E+00
DAV:   3    -0.307191829178E+03    0.10157E-01   -0.84580E-02  7665   0.147E+00    0.155E+00
DAV:   4    -0.307189112223E+03    0.27170E-02   -0.15139E-02  7770   0.941E-01    0.532E-01
DAV:   5    -0.307186621087E+03    0.24911E-02   -0.35182E-03  8160   0.529E-01    0.156E-01
DAV:   6    -0.307186376945E+03    0.24414E-03   -0.22870E-03  7665   0.270E-01    0.119E-01
DAV:   7    -0.307186008173E+03    0.36877E-03   -0.42523E-04  8565   0.233E-01    0.394E-02
DAV:   8    -0.307186001641E+03    0.65320E-05   -0.45714E-04  7755   0.122E-01    0.371E-02
DAV:   9    -0.307185966599E+03    0.35043E-04   -0.35937E-05  5610   0.734E-02    0.225E-02
DAV:  10    -0.307185968252E+03   -0.16531E-05   -0.61547E-05  6660   0.646E-02
   1 F= -.30718597E+03 E0= -.30718597E+03  d E =-.302386E-37

S3, as DFT relaxed it:
P1; a 6.077, b 7.619, c 12.202, α 93.4, β 97.6, γ 100.1
Y 0.600 0.078 0.989
Y 0.054 0.446 0.068
Si 0.165 0.976 0.120
Si 0.921 0.713 0.702
Si 0.486 0.551 0.940
Se 0.008 0.440 0.388
Se 0.755 0.906 0.327
Se 0.513 0.234 0.701
F 0.948 0.941 0.444
F 0.191 0.627 0.446
F 0.135 0.508 0.250
F 0.755 0.291 0.121
F 0.524 0.064 0.606
F 0.902 0.513 0.729
F 0.948 0.396 0.522
F 0.132 0.971 0.252
F 0.451 0.988 0.151
F 0.211 0.989 0.986
F 0.448 0.546 0.076
F 0.505 0.540 0.806
F 0.753 0.146 0.344
F 0.479 0.371 0.593
F 0.523 0.876 0.392
F 0.229 0.193 0.699
F 0.200 0.303 0.397
F 0.756 0.666 0.337
F 0.895 0.234 0.936
F 0.159 0.779 0.668
F 0.891 0.832 0.805
F 0.735 0.727 0.603
F 0.524 0.776 0.950
F 0.202 0.537 0.913
F 0.766 0.562 0.976
F 0.444 0.320 0.934
F 0.505 0.042 0.805
F 0.883 0.962 0.082
F 0.203 0.205 0.131
F 0.127 0.751 0.103
Y has 8 F at 2.17–2.37 Å; Si has 4 or 6 F at 1.56–1.73 Å; Se has 4 F at 1.69–2.00 Å.

The relaxation of S3 on the coarser k-mesh, printed by the script:
step   energy/eV  volume/Å³  force/(eV/Å)  pressure/GPa  cycles
   1  -306.98351    562.247        1.1577         1.934      12
   2  -306.99195    551.068        1.1786         2.282      12
   3  -307.11822     551.43        0.1488         0.042      10
   4   -307.1145    550.451        0.1889        -0.148      10
   5  -307.12554    551.559        0.0635        -0.074      11
   6  -307.12445    548.684        0.1357         -0.04      11
   7  -307.12873    549.278        0.0398        -0.048      11

VASP's OSZICAR for S3, on the final 4×3×2 k-mesh:
       N       E                     dE             d eps       ncg     rms          rms(c)
DAV:   1    -0.307251642819E+03   -0.30725E+03   -0.56741E+00  7140   0.170E+01    0.424E+00
DAV:   2    -0.307143810147E+03    0.10783E+00   -0.70841E-01  7545   0.565E+00    0.310E+00
DAV:   3    -0.307135317838E+03    0.84923E-02   -0.84396E-02  7590   0.141E+00    0.149E+00
DAV:   4    -0.307133483318E+03    0.18345E-02   -0.15545E-02  7770   0.926E-01    0.511E-01
DAV:   5    -0.307131276354E+03    0.22070E-02   -0.33634E-03  8085   0.481E-01    0.147E-01
DAV:   6    -0.307131097355E+03    0.17900E-03   -0.18349E-03  7635   0.242E-01    0.103E-01
DAV:   7    -0.307130828830E+03    0.26853E-03   -0.32625E-04  8880   0.200E-01    0.341E-02
DAV:   8    -0.307130800879E+03    0.27951E-04   -0.35711E-04  7635   0.108E-01    0.304E-02
DAV:   9    -0.307130764178E+03    0.36701E-04   -0.25030E-05  5235   0.723E-02    0.193E-02
DAV:  10    -0.307130774569E+03   -0.10391E-04   -0.67298E-05  6690   0.559E-02
   1 F= -.30713077E+03 E0= -.30713077E+03  d E =-.217425E-40

S4, as DFT relaxed it:
P1; a 6.203, b 7.589, c 11.753, α 87.0, β 86.1, γ 80.7
Y 0.479 0.413 0.633
Y 0.903 0.059 0.547
Si 0.019 0.536 0.499
Si 0.357 0.934 0.671
Si 0.836 0.636 0.899
Se 0.814 0.089 0.210
Se 0.399 0.185 0.935
Se 0.581 0.608 0.289
F 0.776 0.467 0.968
F 0.427 0.391 0.822
F 0.754 0.621 0.172
F 0.579 0.375 0.249
F 0.139 0.213 0.894
F 0.385 0.710 0.664
F 0.095 0.493 0.636
F 0.285 0.964 0.534
F 0.088 0.633 0.894
F 0.959 0.568 0.364
F 0.752 0.129 0.065
F 0.723 0.809 0.958
F 0.327 0.163 0.675
F 0.749 0.545 0.542
F 0.000 0.230 0.189
F 0.988 0.903 0.170
F 0.293 0.528 0.464
F 0.415 0.920 0.807
F 0.348 0.662 0.218
F 0.610 0.236 0.492
F 0.348 0.349 0.031
F 0.579 0.847 0.300
F 0.756 0.631 0.776
F 0.333 0.030 0.040
F 0.085 0.945 0.707
F 0.943 0.035 0.358
F 0.988 0.758 0.517
F 0.046 0.310 0.487
F 0.773 0.238 0.685
F 0.624 0.925 0.626
Y has 8 F at 2.18–2.41 Å; Si has 4 or 6 F at 1.56–1.72 Å; Se has 4 F at 1.69–2.02 Å.

The relaxation of S4 on the coarser k-mesh, printed by the script:
step   energy/eV  volume/Å³  force/(eV/Å)  pressure/GPa  cycles
   1  -307.01032    554.405        1.1776         1.956      11
   2  -307.01829    543.382        1.1902         2.409      12
   3  -307.14312    545.292         0.146          0.09      10
   4  -307.14095    545.951        0.1645        -0.184      10
   5  -307.14965    545.354        0.0818        -0.004      11
   6  -307.14068    544.967        0.2449        -0.142      10
   7  -307.15386    544.078        0.0666        -0.025      11
   8  -307.15375    543.714        0.0784          0.01      10
   9  -307.15636    544.162        0.0319        -0.015      11

VASP's OSZICAR for S4, on the final 4×3×2 k-mesh:
       N       E                     dE             d eps       ncg     rms          rms(c)
DAV:   1    -0.307278773609E+03   -0.30728E+03   -0.56575E+00  7140   0.172E+01    0.422E+00
DAV:   2    -0.307171970925E+03    0.10680E+00   -0.76733E-01  7545   0.605E+00    0.314E+00
DAV:   3    -0.307161578862E+03    0.10392E-01   -0.84142E-02  7575   0.146E+00    0.154E+00
DAV:   4    -0.307158807576E+03    0.27713E-02   -0.15290E-02  7785   0.951E-01    0.528E-01
DAV:   5    -0.307156267433E+03    0.25401E-02   -0.35706E-03  8130   0.523E-01    0.155E-01
DAV:   6    -0.307155992319E+03    0.27511E-03   -0.22821E-03  7740   0.271E-01    0.115E-01
DAV:   7    -0.307155623312E+03    0.36901E-03   -0.41430E-04  8625   0.228E-01    0.368E-02
DAV:   8    -0.307155606564E+03    0.16749E-04   -0.46472E-04  7680   0.121E-01    0.360E-02
DAV:   9    -0.307155566056E+03    0.40508E-04   -0.35031E-05  5520   0.794E-02    0.217E-02
DAV:  10    -0.307155570733E+03   -0.46772E-05   -0.74899E-05  6735   0.604E-02
   1 F= -.30715557E+03 E0= -.30715557E+03  d E =-.592458E-37

S5, as DFT relaxed it:
P1; a 6.203, b 7.581, c 11.854, α 83.2, β 85.9, γ 80.8
Y 0.475 0.432 0.631
Y 0.897 0.086 0.547
Si 0.013 0.568 0.498
Si 0.352 0.948 0.671
Si 0.842 0.649 0.896
Se 0.814 0.108 0.207
Se 0.402 0.178 0.933
Se 0.580 0.622 0.283
F 0.755 0.493 0.975
F 0.429 0.393 0.819
F 0.752 0.654 0.168
F 0.587 0.393 0.242
F 0.139 0.212 0.895
F 0.382 0.725 0.664
F 0.092 0.510 0.633
F 0.279 0.993 0.534
F 0.096 0.624 0.895
F 0.952 0.613 0.363
F 0.761 0.127 0.060
F 0.750 0.834 0.940
F 0.322 0.177 0.675
F 0.745 0.572 0.541
F 0.998 0.251 0.173
F 0.995 0.920 0.187
F 0.288 0.564 0.463
F 0.411 0.920 0.807
F 0.346 0.677 0.213
F 0.603 0.269 0.491
F 0.360 0.333 0.027
F 0.566 0.862 0.295
F 0.765 0.643 0.774
F 0.340 0.014 0.040
F 0.080 0.954 0.707
F 0.929 0.080 0.358
F 0.983 0.788 0.516
F 0.040 0.342 0.486
F 0.770 0.251 0.683
F 0.619 0.945 0.626
Y has 8 F at 2.18–2.41 Å; Si has 4 or 6 F at 1.56–1.72 Å; Se has 4 F at 1.69–2.01 Å.

The relaxation of S5 on the coarser k-mesh, printed by the script:
step   energy/eV  volume/Å³  force/(eV/Å)  pressure/GPa  cycles
   1  -306.99527    556.904        1.1679          1.96      12
   2   -307.0019    545.832        1.1873         2.407      13
   3   -307.1325    546.936        0.1312         0.115      12
   4  -307.12466    545.886        0.1911        -0.125      10
   5  -307.13678    545.863        0.1196        -0.039      11
   6  -307.13377    544.715        0.2196        -0.131      10
   7  -307.14108     545.15        0.1008        -0.011      11
   8  -307.14321    545.977        0.0793        -0.029      11
   9  -307.14533    545.562        0.0391        -0.004      11

VASP's OSZICAR for S5, on the final 4×3×2 k-mesh:
       N       E                     dE             d eps       ncg     rms          rms(c)
DAV:   1    -0.307269938362E+03   -0.30727E+03   -0.56687E+00  7140   0.172E+01    0.421E+00
DAV:   2    -0.307162385837E+03    0.10755E+00   -0.77646E-01  7500   0.607E+00    0.314E+00
DAV:   3    -0.307151941882E+03    0.10444E-01   -0.84727E-02  7575   0.148E+00    0.156E+00
DAV:   4    -0.307149213922E+03    0.27280E-02   -0.15259E-02  7815   0.958E-01    0.536E-01
DAV:   5    -0.307146672129E+03    0.25418E-02   -0.36804E-03  8025   0.532E-01    0.154E-01
DAV:   6    -0.307146416805E+03    0.25532E-03   -0.23809E-03  7710   0.276E-01    0.118E-01
DAV:   7    -0.307146020978E+03    0.39583E-03   -0.42158E-04  8595   0.237E-01    0.371E-02
DAV:   8    -0.307146015632E+03    0.53468E-05   -0.47490E-04  7710   0.123E-01    0.371E-02
DAV:   9    -0.307145979705E+03    0.35927E-04   -0.37096E-05  5640   0.790E-02    0.211E-02
DAV:  10    -0.307145983226E+03   -0.35216E-05   -0.69778E-05  6570   0.622E-02
   1 F= -.30714598E+03 E0= -.30714598E+03  d E =-.645729E-37

S6, as DFT relaxed it:
P1; a 6.265, b 7.630, c 11.524, α 92.2, β 94.2, γ 100.0
Y 0.457 0.808 0.030
Y 0.030 0.439 0.942
Si 0.301 0.258 0.663
Si 0.911 0.915 0.912
Si 0.574 0.338 0.076
Se 0.140 0.275 0.284
Se 0.366 0.800 0.368
Se 0.928 0.641 0.642
F 0.542 0.984 0.422
F 0.156 0.038 0.271
F 0.543 0.656 0.382
F 0.849 0.354 0.112
F 0.861 0.474 0.537
F 0.530 0.212 0.646
F 0.316 0.284 0.405
F 0.505 0.856 0.223
F 0.838 0.903 0.050
F 0.975 0.914 0.774
F 0.520 0.328 0.213
F 0.885 0.687 0.907
F 0.289 0.449 0.620
F 0.123 0.119 0.592
F 0.298 0.762 0.512
F 0.263 0.255 0.796
F 0.909 0.214 0.352
F 0.122 0.507 0.328
F 0.312 0.616 0.886
F 0.674 0.627 0.685
F 0.936 0.436 0.750
F 0.870 0.793 0.542
F 0.546 0.114 0.060
F 0.933 0.138 0.919
F 0.173 0.632 0.087
F 0.602 0.566 0.086
F 0.642 0.893 0.870
F 0.176 0.936 0.961
F 0.645 0.358 0.937
F 0.306 0.321 0.031
Y has 8 F at 2.18–2.40 Å; Si has 4 or 6 F at 1.56–1.72 Å; Se has 3 or 4 F at 1.69–1.96 Å.

The relaxation of S6 on the coarser k-mesh, printed by the script:
step   energy/eV  volume/Å³  force/(eV/Å)  pressure/GPa  cycles
   1  -307.03097    551.485        1.2092         1.981      11
   2  -307.03563    540.517           1.2         2.439      13
   3  -307.16085    544.025        0.1566         -0.01      12
   4  -307.16685    542.195        0.0914        -0.145      11
   5   -307.1724    541.483         0.061        -0.012      11
   6  -307.16904    540.757        0.0918         0.049      10
   7  -307.17585    540.629        0.0429         0.026      12
   8  -307.17621    540.849        0.0588        -0.047      11
   9  -307.17733     540.38        0.0189         0.004      10

VASP's OSZICAR for S6, on the final 4×3×2 k-mesh:
       N       E                     dE             d eps       ncg     rms          rms(c)
DAV:   1    -0.307305065483E+03   -0.30731E+03   -0.56745E+00  7140   0.172E+01    0.424E+00
DAV:   2    -0.307195151024E+03    0.10991E+00   -0.77867E-01  7575   0.608E+00    0.314E+00
DAV:   3    -0.307184642150E+03    0.10509E-01   -0.86035E-02  7560   0.149E+00    0.154E+00
DAV:   4    -0.307181842639E+03    0.27995E-02   -0.15418E-02  7770   0.954E-01    0.530E-01
DAV:   5    -0.307179251126E+03    0.25915E-02   -0.35968E-03  8115   0.535E-01    0.156E-01
DAV:   6    -0.307178992262E+03    0.25886E-03   -0.23134E-03  7890   0.272E-01    0.120E-01
DAV:   7    -0.307178601410E+03    0.39085E-03   -0.43277E-04  8625   0.237E-01    0.406E-02
DAV:   8    -0.307178600942E+03    0.46745E-06   -0.49163E-04  7710   0.126E-01    0.393E-02
DAV:   9    -0.307178569454E+03    0.31488E-04   -0.37884E-05  5715   0.785E-02    0.223E-02
DAV:  10    -0.307178580278E+03   -0.10823E-04   -0.71133E-05  6795   0.622E-02
   1 F= -.30717858E+03 E0= -.30717858E+03  d E =-.126415E-15

S7, as DFT relaxed it:
P1; a 6.127, b 7.621, c 12.058, α 95.3, β 102.1, γ 100.3
Y 0.579 0.227 0.041
Y 0.960 0.563 0.952
Si 0.212 0.605 0.363
Si 0.044 0.078 0.908
Si 0.494 0.708 0.083
Se 0.791 0.055 0.336
Se 0.485 0.930 0.709
Se 0.673 0.422 0.619
F 0.944 0.932 0.427
F 0.264 0.570 0.492
F 0.659 0.214 0.230
F 0.236 0.700 0.116
F 0.876 0.295 0.627
F 0.459 0.160 0.671
F 0.950 0.581 0.317
F 0.332 0.803 0.360
F 0.194 0.140 0.046
F 0.907 0.023 0.772
F 0.627 0.766 0.220
F 0.068 0.301 0.894
F 0.204 0.864 0.644
F 0.580 0.904 0.586
F 0.958 0.249 0.412
F 0.497 0.698 0.720
F 0.311 0.468 0.294
F 0.966 0.040 0.245
F 0.627 0.384 0.901
F 0.805 0.587 0.555
F 0.887 0.554 0.762
F 0.543 0.303 0.482
F 0.511 0.928 0.066
F 0.025 0.858 0.925
F 0.914 0.400 0.089
F 0.475 0.486 0.098
F 0.303 0.082 0.875
F 0.795 0.074 0.950
F 0.345 0.646 0.945
F 0.742 0.713 0.042
Y has 8 F at 2.16–2.37 Å; Si has 4 or 6 F at 1.56–1.71 Å; Se has 4 F at 1.69–1.99 Å.

The relaxation of S7 on the coarser k-mesh, printed by the script:
step   energy/eV  volume/Å³  force/(eV/Å)  pressure/GPa  cycles
   1  -307.02034     554.45        1.1591         1.944      12
   2   -307.0322    543.426        1.1737         2.336      12
   3  -307.16302    538.276         0.135         0.103      13
   4  -307.15818    538.005        0.2143        -0.356      10
   5  -307.17348    537.603        0.0983         -0.02      11
   6  -307.16841    537.391        0.1514        -0.174      11
   7  -307.18128    536.738        0.0735         0.009      11
   8  -307.17986     536.65        0.1478        -0.054      11
   9  -307.18442    536.556        0.0292        -0.025      11

VASP's OSZICAR for S7, on the final 4×3×2 k-mesh:
       N       E                     dE             d eps       ncg     rms          rms(c)
DAV:   1    -0.307303211672E+03   -0.30730E+03   -0.56798E+00  7140   0.169E+01    0.425E+00
DAV:   2    -0.307195142772E+03    0.10807E+00   -0.71903E-01  7515   0.565E+00    0.311E+00
DAV:   3    -0.307185395499E+03    0.97473E-02   -0.85223E-02  7665   0.145E+00    0.150E+00
DAV:   4    -0.307183141608E+03    0.22539E-02   -0.14989E-02  7830   0.945E-01    0.518E-01
DAV:   5    -0.307180833826E+03    0.23078E-02   -0.34276E-03  7995   0.500E-01    0.150E-01
DAV:   6    -0.307180613558E+03    0.22027E-03   -0.20188E-03  7650   0.252E-01    0.114E-01
DAV:   7    -0.307180295629E+03    0.31793E-03   -0.37296E-04  8715   0.224E-01    0.382E-02
DAV:   8    -0.307180289188E+03    0.64415E-05   -0.43205E-04  7785   0.120E-01    0.349E-02
DAV:   9    -0.307180256389E+03    0.32798E-04   -0.26017E-05  5175   0.739E-02    0.232E-02
DAV:  10    -0.307180267740E+03   -0.11351E-04   -0.71373E-05  6795   0.568E-02
   1 F= -.30718027E+03 E0= -.30718027E+03  d E =-.302643E-24

S8, as DFT relaxed it:
P1; a 6.033, b 7.604, c 12.211, α 98.0, β 98.7, γ 100.7
Y 0.621 0.409 0.116
Y 0.219 0.072 0.200
Si 0.125 0.652 0.818
Si 0.698 0.915 0.066
Si 0.147 0.566 0.253
Se 0.010 0.127 0.501
Se 0.687 0.587 0.469
Se 0.549 0.134 0.822
F 0.966 0.918 0.039
F 0.839 0.182 0.847
F 0.200 0.096 0.382
F 0.549 0.955 0.717
F 0.964 0.638 0.539
F 0.590 0.368 0.930
F 0.404 0.563 0.213
F 0.878 0.565 0.284
F 0.571 0.637 0.584
F 0.736 0.836 0.460
F 0.909 0.159 0.627
F 0.740 0.145 0.063
F 0.826 0.971 0.204
F 0.508 0.266 0.723
F 0.195 0.331 0.542
F 0.294 0.588 0.744
F 0.661 0.692 0.073
F 0.874 0.548 0.766
F 0.010 0.507 0.116
F 0.287 0.231 0.066
F 0.265 0.612 0.386
F 0.134 0.860 0.820
F 0.183 0.002 0.561
F 0.102 0.337 0.256
F 0.182 0.787 0.242
F 0.187 0.611 0.939
F 0.679 0.361 0.499
F 0.588 0.873 0.930
F 0.556 0.252 0.253
F 0.440 0.919 0.103
Y has 8 F at 2.16–2.39 Å; Si has 4 or 6 F at 1.56–1.73 Å; Se has 4 F at 1.69–2.02 Å.

The relaxation of S8 on the coarser k-mesh, printed by the script:
step   energy/eV  volume/Å³  force/(eV/Å)  pressure/GPa  cycles
   1  -306.97617     549.83        1.1738         1.964      11
   2  -306.98313    538.901        1.2004         2.402      12
   3  -307.10577    540.332        0.1613         0.056      10
   4  -307.11031    539.744        0.1193        -0.149      11
   5  -307.11411    540.394         0.077        -0.077      10
   6  -307.11748    538.793        0.0597        -0.065       9
   7  -307.11666    536.026        0.0292         0.067      10

VASP's OSZICAR for S8, on the final 4×3×2 k-mesh:
       N       E                     dE             d eps       ncg     rms          rms(c)
DAV:   1    -0.307246951761E+03   -0.30725E+03   -0.56438E+00  7140   0.169E+01    0.426E+00
DAV:   2    -0.307132298913E+03    0.11465E+00   -0.69990E-01  7590   0.564E+00    0.311E+00
DAV:   3    -0.307123623922E+03    0.86750E-02   -0.85089E-02  7515   0.142E+00    0.151E+00
DAV:   4    -0.307121736051E+03    0.18879E-02   -0.15783E-02  7770   0.955E-01    0.509E-01
DAV:   5    -0.307119638278E+03    0.20978E-02   -0.32649E-03  8025   0.485E-01    0.144E-01
DAV:   6    -0.307119446665E+03    0.19161E-03   -0.18573E-03  7635   0.243E-01    0.106E-01
DAV:   7    -0.307119168819E+03    0.27785E-03   -0.33275E-04  9045   0.212E-01    0.344E-02
DAV:   8    -0.307119155689E+03    0.13130E-04   -0.37686E-04  7515   0.113E-01    0.313E-02
DAV:   9    -0.307119116952E+03    0.38738E-04   -0.27541E-05  5400   0.700E-02    0.220E-02
DAV:  10    -0.307119118653E+03   -0.17018E-05   -0.61945E-05  6450   0.552E-02
   1 F= -.30711912E+03 E0= -.30711912E+03  d E =-.538602E-24

S9, as DFT relaxed it:
P1; a 6.131, b 7.622, c 12.032, α 95.2, β 102.0, γ 100.3
Y 0.478 0.731 0.145
Y 0.097 0.395 0.234
Si 0.729 0.769 0.557
Si 0.562 0.246 0.101
Si 0.011 0.876 0.276
Se 0.310 0.219 0.529
Se 0.006 0.099 0.901
Se 0.195 0.591 0.811
F 0.313 0.242 0.142
F 0.786 0.735 0.686
F 0.179 0.379 0.423
F 0.407 0.724 0.955
F 0.466 0.745 0.513
F 0.397 0.464 0.820
F 0.753 0.867 0.309
F 0.259 0.881 0.235
F 0.431 0.567 0.282
F 0.826 0.633 0.486
F 0.483 0.202 0.437
F 0.544 0.027 0.118
F 0.330 0.755 0.747
F 0.068 0.472 0.674
F 0.461 0.095 0.620
F 0.725 0.032 0.837
F 0.586 0.469 0.087
F 0.981 0.328 0.862
F 0.145 0.552 0.093
F 0.862 0.813 0.137
F 0.144 0.933 0.413
F 0.100 0.071 0.779
F 0.480 0.413 0.605
F 0.028 0.095 0.258
F 0.993 0.653 0.290
F 0.018 0.867 0.914
F 0.846 0.968 0.552
F 0.427 0.191 0.965
F 0.712 0.308 0.239
F 0.822 0.251 0.068
Y has 8 F at 2.16–2.37 Å; Si has 4 or 6 F at 1.56–1.71 Å; Se has 4 F at 1.70–1.99 Å.

The relaxation of S9 on the coarser k-mesh, printed by the script:
step   energy/eV  volume/Å³  force/(eV/Å)  pressure/GPa  cycles
   1  -306.97035     561.04        1.1573         1.935      12
   2  -306.97768    549.888        1.1723         2.354      12
   3  -307.10325    548.207        0.2134         0.044      13
   4  -307.11031    549.032        0.1791        -0.303      10
   5  -307.11815    547.511        0.1235        -0.071      11
   6  -307.11238     544.44        0.2373         0.108      10
   7  -307.13188    543.582        0.0752         0.036      11
   8  -307.13705    541.076        0.2206        -0.126      10
   9  -307.14374    540.828        0.1305         -0.12       9
  10  -307.15065    537.468         0.131        -0.079      10
  11  -307.15624    537.482        0.1611        -0.051      10
  12  -307.16408    537.282        0.1567        -0.193      10
  13  -307.17181    536.023        0.1193        -0.071      10
  14  -307.16719     532.93        0.4097        -0.038      11
  15  -307.17145    535.203        0.3052         0.262      10
  16  -307.18029    535.141        0.1615        -0.035      10
  17  -307.17847    536.161        0.2299         0.119      10
  18  -307.18352      535.8        0.0878        -0.042       9
  19  -307.18371    533.889        0.0494         0.063      11
  20  -307.18459    534.838        0.0435         0.022      10
  21  -307.18519    536.276        0.0389        -0.058      11

VASP's OSZICAR for S9, on the final 4×3×2 k-mesh:
       N       E                     dE             d eps       ncg     rms          rms(c)
DAV:   1    -0.307301665015E+03   -0.30730E+03   -0.56786E+00  7125   0.170E+01    0.423E+00
DAV:   2    -0.307196180912E+03    0.10548E+00   -0.71594E-01  7500   0.563E+00    0.311E+00
DAV:   3    -0.307186352768E+03    0.98281E-02   -0.84144E-02  7650   0.144E+00    0.150E+00
DAV:   4    -0.307184061715E+03    0.22911E-02   -0.14754E-02  7830   0.936E-01    0.519E-01
DAV:   5    -0.307181740476E+03    0.23212E-02   -0.33472E-03  8010   0.500E-01    0.149E-01
DAV:   6    -0.307181521017E+03    0.21946E-03   -0.20143E-03  7635   0.253E-01    0.114E-01
DAV:   7    -0.307181204923E+03    0.31609E-03   -0.38311E-04  8550   0.224E-01    0.392E-02
DAV:   8    -0.307181200983E+03    0.39392E-05   -0.44011E-04  7755   0.122E-01    0.355E-02
DAV:   9    -0.307181170506E+03    0.30477E-04   -0.25345E-05  5130   0.737E-02    0.234E-02
DAV:  10    -0.307181181279E+03   -0.10773E-04   -0.71614E-05  6855   0.581E-02
   1 F= -.30718118E+03 E0= -.30718118E+03  d E =-.205709E-24

S11, as DFT relaxed it:
P1; a 6.150, b 7.628, c 11.931, α 95.8, β 99.7, γ 100.4
Y 0.029 0.876 0.459
Y 0.409 0.220 0.365
Si 0.508 0.732 0.331
Si 0.941 0.361 0.505
Si 0.969 0.359 0.100
Se 0.806 0.899 0.755
Se 0.390 0.936 0.072
Se 0.484 0.368 0.721
F 0.136 0.379 0.016
F 0.383 0.687 0.194
F 0.759 0.410 0.789
F 0.540 0.616 0.707
F 0.118 0.893 0.088
F 0.495 0.513 0.343
F 0.191 0.365 0.462
F 0.354 0.061 0.510
F 0.809 0.169 0.068
F 0.678 0.354 0.538
F 0.685 0.912 0.876
F 0.827 0.508 0.094
F 0.258 0.725 0.373
F 0.799 0.304 0.366
F 0.974 0.773 0.821
F 0.978 0.103 0.807
F 0.065 0.407 0.640
F 0.402 0.170 0.176
F 0.383 0.420 0.841
F 0.644 0.790 0.470
F 0.338 0.746 0.972
F 0.472 0.143 0.755
F 0.098 0.369 0.227
F 0.347 0.065 0.966
F 0.088 0.036 0.319
F 0.017 0.888 0.644
F 0.910 0.135 0.513
F 0.963 0.582 0.491
F 0.766 0.746 0.297
F 0.531 0.958 0.321
Y has 8 F at 2.15–2.41 Å; Si has 4 or 6 F at 1.55–1.72 Å; Se has 3 or 4 F at 1.69–2.01 Å.

The relaxation of S11 on the coarser k-mesh, printed by the script:
step   energy/eV  volume/Å³  force/(eV/Å)  pressure/GPa  cycles
   1   -306.9899    548.976        1.2105         1.979      11
   2  -306.99732     538.06        1.2312         2.415      12
   3  -307.12128    540.119        0.1704         0.021      10
   4  -307.12535    539.038        0.1327        -0.156      11
   5  -307.12935    538.945        0.0967        -0.133       9
   6  -307.13176      537.2         0.117         0.054      11
   7  -307.13632    537.542        0.0192         -0.02      11

VASP's OSZICAR for S11, on the final 4×3×2 k-mesh:
       N       E                     dE             d eps       ncg     rms          rms(c)
DAV:   1    -0.307264957843E+03   -0.30726E+03   -0.56397E+00  7140   0.171E+01    0.423E+00
DAV:   2    -0.307147663473E+03    0.11729E+00   -0.74419E-01  7500   0.601E+00    0.312E+00
DAV:   3    -0.307138506051E+03    0.91574E-02   -0.87607E-02  7560   0.147E+00    0.156E+00
DAV:   4    -0.307136231156E+03    0.22749E-02   -0.16574E-02  7770   0.972E-01    0.522E-01
DAV:   5    -0.307133758942E+03    0.24722E-02   -0.36437E-03  8205   0.534E-01    0.151E-01
DAV:   6    -0.307133561917E+03    0.19703E-03   -0.21057E-03  7575   0.260E-01    0.114E-01
DAV:   7    -0.307133244004E+03    0.31791E-03   -0.38142E-04  8310   0.222E-01    0.348E-02
DAV:   8    -0.307133233443E+03    0.10561E-04   -0.41942E-04  7725   0.117E-01    0.353E-02
DAV:   9    -0.307133204072E+03    0.29370E-04   -0.37346E-05  5835   0.694E-02    0.228E-02
DAV:  10    -0.307133218015E+03   -0.13943E-04   -0.56282E-05  6450   0.566E-02    0.110E-02
DAV:  11    -0.307133222517E+03   -0.45020E-05   -0.24688E-05  3990   0.342E-02
   1 F= -.30713322E+03 E0= -.30713322E+03  d E =-.592706E-42

S12, as DFT relaxed it:
P1; a 6.101, b 7.595, c 12.446, α 75.0, β 78.0, γ 80.5
Y 0.468 0.145 0.996
Y 0.073 0.546 0.912
Si 0.987 0.090 0.859
Si 0.995 0.615 0.300
Si 0.557 0.608 0.043
Se 0.993 0.986 0.574
Se 0.548 0.581 0.673
Se 0.493 0.197 0.296
F 0.415 0.397 0.860
F 0.136 0.159 0.463
F 0.498 0.742 0.555
F 0.144 0.299 0.041
F 0.764 0.188 0.226
F 0.046 0.434 0.256
F 0.917 0.916 0.469
F 0.971 0.326 0.842
F 0.856 0.077 0.996
F 0.999 0.859 0.882
F 0.687 0.637 0.904
F 0.449 0.565 0.179
F 0.219 0.669 0.732
F 0.524 0.979 0.374
F 0.811 0.503 0.604
F 0.575 0.277 0.398
F 0.777 0.154 0.586
F 0.796 0.833 0.673
F 0.432 0.418 0.641
F 0.025 0.788 0.201
F 0.156 0.604 0.385
F 0.745 0.629 0.362
F 0.531 0.837 0.032
F 0.822 0.586 0.072
F 0.303 0.637 0.003
F 0.585 0.379 0.047
F 0.443 0.068 0.181
F 0.101 0.110 0.725
F 0.242 0.062 0.898
F 0.722 0.118 0.829
Y has 8 F at 2.17–2.35 Å; Si has 4 or 6 F at 1.56–1.74 Å; Se has 3 or 4 F at 1.69–2.02 Å.

The relaxation of S12 on the coarser k-mesh, printed by the script:
step   energy/eV  volume/Å³  force/(eV/Å)  pressure/GPa  cycles
   1  -306.99366    550.779        1.1856         1.969      11
   2  -307.00108    539.831        1.2105         2.466      12
   3  -307.12696    541.043         0.171         0.043      12
   4  -307.12451    541.605         0.172        -0.241      10
   5  -307.13773    540.867        0.0374        -0.066      11

VASP's OSZICAR for S12, on the final 4×3×2 k-mesh:
       N       E                     dE             d eps       ncg     rms          rms(c)
DAV:   1    -0.307264468696E+03   -0.30726E+03   -0.57490E+00  7125   0.168E+01    0.427E+00
DAV:   2    -0.307151742916E+03    0.11273E+00   -0.69519E-01  7560   0.555E+00    0.308E+00
DAV:   3    -0.307142937213E+03    0.88057E-02   -0.86654E-02  7665   0.142E+00    0.149E+00
DAV:   4    -0.307141154823E+03    0.17824E-02   -0.16210E-02  7770   0.984E-01    0.510E-01
DAV:   5    -0.307139101889E+03    0.20529E-02   -0.37654E-03  8025   0.476E-01    0.145E-01
DAV:   6    -0.307138930348E+03    0.17154E-03   -0.18033E-03  7710   0.236E-01    0.105E-01
DAV:   7    -0.307138678452E+03    0.25190E-03   -0.31277E-04  8595   0.195E-01    0.283E-02
DAV:   8    -0.307138665729E+03    0.12722E-04   -0.30256E-04  7755   0.996E-02    0.284E-02
DAV:   9    -0.307138637813E+03    0.27916E-04   -0.31125E-05  5535   0.575E-02    0.183E-02
DAV:  10    -0.307138632627E+03    0.51865E-05   -0.38680E-05  5595   0.478E-02
   1 F= -.30713863E+03 E0= -.30713863E+03  d E =-.515047E-38

S18, as DFT relaxed it:
P1; a 6.070, b 7.632, c 12.299, α 73.1, β 89.9, γ 80.2
Y 0.522 0.549 0.422
Y 0.923 0.218 0.323
Si 0.412 0.046 0.469
Si 0.033 0.716 0.286
Si 0.946 0.735 0.717
Se 0.992 0.113 0.028
Se 0.438 0.406 0.112
Se 0.529 0.206 0.712
F 0.085 0.246 0.139
F 0.304 0.714 0.252
F 0.654 0.520 0.065
F 0.321 0.147 0.330
F 0.896 0.700 0.601
F 0.679 0.051 0.431
F 0.263 0.007 0.048
F 0.137 0.046 0.494
F 0.922 0.949 0.702
F 0.038 0.307 0.925
F 0.944 0.816 0.150
F 0.191 0.639 0.761
F 0.513 0.467 0.610
F 0.024 0.927 0.307
F 0.778 0.653 0.806
F 0.599 0.308 0.809
F 0.460 0.307 0.003
F 0.832 0.349 0.462
F 0.253 0.597 0.026
F 0.509 0.008 0.822
F 0.769 0.718 0.327
F 0.390 0.267 0.482
F 0.438 0.830 0.453
F 0.047 0.501 0.266
F 0.606 0.429 0.282
F 0.134 0.610 0.422
F 0.683 0.186 0.185
F 0.955 0.009 0.922
F 0.486 0.960 0.606
F 0.247 0.271 0.709
Y has 8 or 9 F at 2.17–2.43 Å; Si has 4 or 6 F at 1.56–1.73 Å; Se has 3 or 4 F at 1.69–2.02 Å.

The relaxation of S18 on the coarser k-mesh, printed by the script:
step   energy/eV  volume/Å³  force/(eV/Å)  pressure/GPa  cycles
   1  -307.08149    547.589        1.1639         2.006      11
   2  -307.08366    536.704        1.1862         2.485      11
   3  -307.20229    539.076        0.3107         0.149      10
   4  -307.21103    540.573        0.1838        -0.368      10
   5  -307.21761    538.752        0.0816        -0.142       9
   6  -307.21714    536.012        0.1399         0.208      11
   7  -307.22296    536.474        0.0458         0.065      11
   8  -307.22289    537.481          0.05        -0.154       9
   9  -307.22405    536.516        0.0367          0.03      10

VASP's OSZICAR for S18, on the final 4×3×2 k-mesh:
       N       E                     dE             d eps       ncg     rms          rms(c)
DAV:   1    -0.307355861410E+03   -0.30736E+03   -0.57543E+00  7140   0.167E+01    0.426E+00
DAV:   2    -0.307237649389E+03    0.11821E+00   -0.69375E-01  7545   0.559E+00    0.310E+00
DAV:   3    -0.307229224601E+03    0.84248E-02   -0.88692E-02  7530   0.143E+00    0.151E+00
DAV:   4    -0.307227552727E+03    0.16719E-02   -0.16844E-02  7845   0.989E-01    0.528E-01
DAV:   5    -0.307225392022E+03    0.21607E-02   -0.39976E-03  7980   0.478E-01    0.151E-01
DAV:   6    -0.307225320760E+03    0.71262E-04   -0.19068E-03  7560   0.239E-01    0.111E-01
DAV:   7    -0.307225131586E+03    0.18917E-03   -0.27490E-04  8520   0.184E-01    0.280E-02
DAV:   8    -0.307225117642E+03    0.13944E-04   -0.26054E-04  7695   0.919E-02    0.268E-02
DAV:   9    -0.307225091846E+03    0.25796E-04   -0.25175E-05  4965   0.567E-02    0.175E-02
DAV:  10    -0.307225096108E+03   -0.42611E-05   -0.49029E-05  5520   0.404E-02
   1 F= -.30722510E+03 E0= -.30722510E+03  d E =-.293815E-34

S27, as DFT relaxed it:
P1; a 6.230, b 7.669, c 11.303, α 85.7, β 77.7, γ 80.4
Y 0.478 0.287 0.941
Y 0.041 0.639 0.045
Si 0.135 0.596 0.606
Si 0.903 0.161 0.068
Si 0.615 0.758 0.905
Se 0.509 0.053 0.638
Se 0.275 0.950 0.256
Se 0.865 0.411 0.361
F 0.443 0.907 0.546
F 0.195 0.543 0.469
F 0.541 0.238 0.745
F 0.335 0.769 0.946
F 0.832 0.247 0.480
F 0.303 0.128 0.340
F 0.355 0.581 0.653
F 0.011 0.791 0.611
F 0.865 0.194 0.924
F 0.936 0.139 0.213
F 0.896 0.744 0.871
F 0.202 0.467 0.893
F 0.479 0.817 0.312
F 0.068 0.905 0.373
F 0.268 0.039 0.740
F 0.214 0.746 0.191
F 0.981 0.467 0.678
F 0.602 0.790 0.759
F 0.874 0.383 0.078
F 0.618 0.386 0.332
F 0.389 0.227 0.559
F 0.756 0.569 0.465
F 0.580 0.980 0.921
F 0.929 0.940 0.063
F 0.296 0.436 0.100
F 0.638 0.534 0.892
F 0.623 0.171 0.112
F 0.182 0.144 0.019
F 0.644 0.720 0.051
F 0.857 0.605 0.244
Y has 8 or 9 F at 2.16–2.43 Å; Si has 4 or 6 F at 1.55–1.71 Å; Se has 4 F at 1.69–1.99 Å.

The relaxation of S27 on the coarser k-mesh, printed by the script:
step   energy/eV  volume/Å³  force/(eV/Å)  pressure/GPa  cycles
   1  -307.04825    533.751        1.1901         2.031      12
   2  -307.05466    523.135         1.179         2.502      12
   3  -307.17922    523.977        0.1415         0.073      13
   4  -307.16301    523.907        0.2391        -0.327      10
   5  -307.18956    523.198        0.1206        -0.012      11
   6  -307.18619    522.385        0.1278        -0.133      11
   7  -307.19414    522.366        0.0412        -0.158       9
   8  -307.19203    518.291        0.0706         0.088      11
   9  -307.19486    520.176        0.0623        -0.002      11
  10  -307.19476     520.12        0.0442        -0.034       9
  11  -307.19631    519.833        0.0324         0.046      11

VASP's OSZICAR for S27, on the final 4×3×2 k-mesh:
       N       E                     dE             d eps       ncg     rms          rms(c)
DAV:   1    -0.307326208063E+03   -0.30733E+03   -0.56689E+00  7140   0.170E+01    0.421E+00
DAV:   2    -0.307215101332E+03    0.11111E+00   -0.75661E-01  7500   0.602E+00    0.315E+00
DAV:   3    -0.307203794070E+03    0.11307E-01   -0.85813E-02  7500   0.148E+00    0.156E+00
DAV:   4    -0.307200352057E+03    0.34420E-02   -0.15007E-02  7920   0.997E-01    0.546E-01
DAV:   5    -0.307197547174E+03    0.28049E-02   -0.38224E-03  7995   0.531E-01    0.165E-01
DAV:   6    -0.307197254749E+03    0.29243E-03   -0.25937E-03  7830   0.282E-01    0.129E-01
DAV:   7    -0.307196833305E+03    0.42144E-03   -0.46182E-04  8460   0.249E-01    0.407E-02
DAV:   8    -0.307196839114E+03   -0.58093E-05   -0.51823E-04  7785   0.130E-01    0.387E-02
DAV:   9    -0.307196803419E+03    0.35695E-04   -0.39745E-05  5895   0.833E-02    0.215E-02
DAV:  10    -0.307196805241E+03   -0.18228E-05   -0.80795E-05  7260   0.537E-02
   1 F= -.30719681E+03 E0= -.30719681E+03  d E =-.154650E-13
